# Charges and bonding: ErAs3O9, polymorph S6

Calculated with VASP (r²SCAN+rVV10, r²SCAN and HSE06).

The nominal charges in ErAs3O9 are Er +3, As +5 and O -2.

Charges and bonding of ErAs3O9 in polymorph S6
Structure: S6 (P-3m1), 52 atoms
4f electrons kept in the core: Er
Method: Bader basins of the density in r²SCAN with rVV10, by critic2

Bader charges (e) and basin volumes (Å³), as each element's mean (± is the change with lighter settings and to HSE06, and at least 0.01)
Er: +2.24 ± 0.02, nominal charge +3, volume 13.0, sites from +2.23 to +2.25
As: +2.86 ± 0.05, nominal charge +5, volume 5.9
O: -1.20 ± 0.02, nominal charge -2, volume 12.9, sites from -1.24 to -1.13
Nominal charges are assumed with the formula, for every polymorph alike, and need not be this structure's oxidation states

Hirshfeld charges (e), as each element's mean
Er +0.62, As +0.68, O -0.30

Least density on the line between neighbours (e/Å³), as a mean, with their mean distance and the ELF there
As–O: 1.01 at 1.84 Å, ELF 0.69
Er–O: 0.45 at 2.26 Å, ELF 0.23

Range of the smooth density's electrostatic energy at the nuclei, among each element's sites (eV; not core levels: no exchange, correlation or one-centre terms)
Er 0.21, As 0.00, O 0.71

Wall time and hardware
Rough PBE steps, only to start the orbitals (for the charges), in VASP at 600 eV, 52 atoms of S6 (P-3m1), 6 k-points, 264 bands: 177 s on 16 CPU cores (AMD EPYC)
r²SCAN+rVV10, self-consistent (for the charges), in VASP at 600 eV, 52 atoms of S6 (P-3m1), 6 k-points, 264 bands: 233 s on 16 CPU cores (AMD EPYC)
r²SCAN+rVV10, ELF of converged orbitals (for the charges), in VASP at 600 eV, 52 atoms of S6 (P-3m1), 6 k-points, 264 bands: 9 s on 16 CPU cores (AMD EPYC)
Rough PBE steps, only to start the orbitals (for the charges' error bars), in VASP at 500 eV, 52 atoms of S6 (P-3m1), 2 k-points, 270 bands: 20 s on 60 CPU cores (AMD EPYC)
r²SCAN, self-consistent (for the charges' error bars), in VASP at 500 eV, 52 atoms of S6 (P-3m1), 2 k-points, 270 bands: 23 s on 60 CPU cores (AMD EPYC)
HSE06, self-consistent from converged r²SCAN orbitals (for the charges' error bars), in VASP at 500 eV, 52 atoms of S6 (P-3m1), 2 k-points, 240 bands: 263 s on 60 CPU cores (AMD EPYC)
Bader basins in critic2, 52 atoms of S6 (P-3m1), grid 120×120×144: 5.4 s with 16 CPU threads (AMD EPYC)
Hirshfeld charges in critic2, 52 atoms of S6 (P-3m1), grid 120×120×144: 17.7 s with 16 CPU threads (AMD EPYC)
